# The study of a defect in HSE06 for S1: Dy3V3Pb2F32

Its self-consistent runs, the preliminary ones and those for corrections included. Energies and band edges depend on the cutoff and k-points, and different programs and functionals share no zero. A gap that is reported also takes in k-points off these meshes
| Program | Functional | Cutoff (eV) | Cell | Å³/atom | k-points | Energy (eV) | Band edges on its mesh (eV) | Pressure (GPa) | Largest force (eV/Å) |
| --- | --- | --- | --- | --- | --- | --- | --- | --- | --- |
| VASP | r2scan (4f in the core) | 600 | Pb2Dy3V3F32 | 13.131 | 13 | −482.27922 |  | 1.025 | 0.0416 |
| VASP | r2scan (4f in the core) | 600 | Pb2Dy3V3F32 | 13.131 | 50 | −482.27853 |  | 1.040 | 0.0407 |
| VASP | r2scan (4f in the core) | 600 | Pb2Dy3V3F32 | 13.131 | 50 | −482.27853 |  | 1.049 | 0.0466 |
| Our DFT code | hse06 (4f in the core) | 500 | Pb2Dy3V3F32 | 13.131 | 7 | −70245.19523 | 0.6852 5.2086 |  |  |
| VASP | r2scan (4f in the core) | 600 | Pb2Dy3V3F32 | 13.131 | 22 | −482.27848 |  | 1.040 | 0.0409 |
| VASP | r2scan (4f in the core) | 420 | Pb2Dy3V3F32 | 13.131 | 22 | −475.50351 |  | −4.550 | 0.5294 |
| VASP | r2scan+rvv10 (4f in the core) | 420 | Pb2Dy3V3F32 | 13.131 | 22 | −464.98101 |  | −5.581 | 0.5523 |
| VASP | hse06 (4f in the core) | 420 | Pb2Dy3V3F32 | 13.131 | 2 | −279.60344 |  |  |  |
| Our DFT code | hse06 (4f in the core) | 500 | Pb2Dy3V3F32 | 13.131 | 2 | −70245.11764 | 0.6952 5.2117 |  |  |
| Our DFT code | pbesol (4f in the core) | 500 | Pb2Dy3V3F32 | 13.131 | 13 | −81454.85985 | 2.1595 4.9018 | 1.158 | 0.1725 |
| Our DFT code | pbesol (4f in the core) | 500 | Pb2Dy3V3F32 | 13.131 | 50 | −81454.85988 | 2.1635 4.9016 | 1.158 | 0.1725 |
| Our DFT code | pbesol (4f in the core) | 500 | Pb2Dy3V3F32 | 13.131 | 50 | −81454.85988 | 2.1635 4.9016 |  |  |
| Our DFT code | pbesol (4f in the core) | 500 | Pb2Dy3V3F32 | 13.131 | 16 | −81454.85991 | 2.1619 4.9018 |  |  |

Its other runs
| Program | Run | Functional | Cutoff or basis | Atoms | k-mesh | Charge | Energy (eV) | Levels round the gap (eV) |
| --- | --- | --- | --- | --- | --- | --- | --- | --- |
| VASP | supercell | pbesol | 300 eV | 120 | one point |  | −689.81736 | −1.876 −1.869 0.662 0.664 |
| VASP | supercell | pbesol | 300 eV | 121 | one point | -1 | −691.60290 | −1.207 −0.926 0.543 0.565 |
| VASP | supercell | pbesol | 300 eV | 121 | one point | +1 | −689.08377 | −1.697 −1.682 −0.601 0.220 |
| VASP | supercell | pbesol | 300 eV | 121 | one point | +1 | −689.35966 | −1.700 −1.672 −0.319 0.216 |
| VASP | supercell | pbesol | 300 eV | 121 | one point | +1 | −689.67704 | −1.804 −1.775 −0.289 0.597 |
| VASP | supercell | pbesol | 300 eV | 121 | one point | +1 | −689.82965 | −1.778 −1.770 0.005 0.668 |
| VASP | supercell | pbesol | 300 eV | 121 | one point | +1 | −689.71710 | −1.820 −1.787 −0.319 0.590 |
| VASP | supercell | pbesol | 300 eV | 121 | one point |  | −690.68202 | −1.829 −1.799 0.624 0.696; −1.827 −1.798 −0.972 0.617 |
| VASP | supercell | pbesol | 300 eV | 121 | one point |  | −690.98357 | −1.831 −1.820 0.727 0.740; −1.831 −1.818 −0.574 0.727 |
| VASP | supercell | r2scan+rvv10 | 420 eV | 120 | one point |  | −1395.08244 | −2.457 −2.449 0.467 0.469 |
| VASP | supercell | r2scan+rvv10 | 420 eV | 121 | one point | -1 | −1398.20051 | −1.781 −1.477 0.352 0.376 |
| VASP | supercell | r2scan+rvv10 | 420 eV | 121 | one point | +1 | −1395.67280 | −2.360 −2.287 −0.075 0.524 |
| VASP | supercell | r2scan+rvv10 | 420 eV | 121 | one point |  | −1397.32732 | −2.396 −2.380 0.533 0.540; −2.393 −2.379 −0.205 0.533 |
